# A search for the whole electrode reaction for F1-34: BaSrMo3PbO9

Its self-consistent runs, the preliminary ones and those for corrections included. Energies and band edges depend on the cutoff and k-points, and different programs and functionals share no zero
| Program | Functional | Cutoff (eV) | Cell | Å³/atom | k-points | Energy (eV) | Pressure (GPa) | Largest force (eV/Å) |
| --- | --- | --- | --- | --- | --- | --- | --- | --- |
| VASP | r2scan+rvv10 (spin) | 500 | Ba2Mo2O8 | 16.756 | 8 | −187.63380 |  | 0.0390 |
| VASP | r2scan+rvv10 | 600 | Ba2Mo2O8 | 16.477 | 5 | −187.66086 | −0.050 | 0.0133 |
| VASP | r2scan+rvv10 | 600 | Ba2Mo2O8 | 16.477 | 24 | −187.66140 | −0.041 | 0.0127 |
| VASP | r2scan+rvv10 (spin) | 500 | Sr4Mo20O32 | 11.743 | 6 | −919.89858 |  | 0.4016 |
| VASP | r2scan+rvv10 | 600 | Sr4Mo20O32 | 11.549 | 6 | −920.15971 | 0.028 | 0.0379 |
| VASP | r2scan+rvv10 | 600 | Sr4Mo20O32 | 11.549 | 22 | −920.16149 | 0.002 | 0.0405 |
| VASP | r2scan+rvv10 (spin) | 500 | Sr4Mo20O32 | 11.549 | 9 | −920.11505 |  | 0.0566 |
| VASP | r2scan+rvv10 | 500 | Sr4Mo20O32 | 11.549 | 9 | −920.11506 |  | 0.0590 |
| VASP | r2scan+rvv10 | 600 | Sr4Mo20O32 | 11.549 | 14 | −920.16128 | 0.003 | 0.0406 |
| VASP | r2scan+rvv10 (spin) | 500 | Sr2Mo2O8 | 14.609 | 14 | −172.21588 |  | 0.2178 |
| VASP | r2scan+rvv10 | 600 | Sr2Mo2O8 | 14.387 | 8 | −172.25520 | 0.133 | 0.0395 |
| VASP | r2scan+rvv10 | 600 | Sr2Mo2O8 | 14.387 | 44 | −172.25638 | 0.126 | 0.0397 |
| VASP | r2scan+rvv10 (spin) | 500 | Li2O1 | 7.961 | 16 | −19.90133 |  | 0.0000 |
| VASP | r2scan+rvv10 | 600 | Li2O1 | 7.968 | 10 | −19.90801 | 0.002 | 0.0000 |
| VASP | r2scan+rvv10 | 600 | Li2O1 | 7.968 | 35 | −19.90823 | 0.003 | 0.0000 |
| VASP | r2scan+rvv10 (spin) | 500 | Ba4Sr4Pb4 | 42.109 | 6 | −418.91303 |  | 0.0530 |
| VASP | r2scan+rvv10 | 600 | Ba4Sr4Pb4 | 41.571 | 6 | −418.94814 | −0.014 | 0.0035 |
| VASP | r2scan+rvv10 | 600 | Ba4Sr4Pb4 | 41.571 | 16 | −418.99936 | −0.015 | 0.0118 |
| VASP | r2scan+rvv10 (spin) | 500 | Mo1 | 15.892 | 20 | −26.58680 |  | 0.0000 |
| VASP | r2scan+rvv10 | 600 | Mo1 | 15.582 | 56 | −26.61728 | 0.386 | 0.0000 |
| VASP | r2scan+rvv10 (spin) | 500 | Mo1 | 15.582 | 104 | −26.62213 |  | 0.0000 |
| VASP | r2scan+rvv10 | 500 | Mo1 | 15.582 | 104 | −26.62213 |  | 0.0000 |
| VASP | r2scan+rvv10 | 600 | Mo1 | 15.582 | 256 | −26.64450 | −0.410 | 0.0000 |
